# Thermoelectric transport: HgXe2F6, polymorph S7

The nominal charges in HgXe2F6 are Hg +2, Xe +2 and F -1.

Seebeck coefficient from the bands alone at 300 K, by net doping, for S7 with a gap of 4.61 eV, in μV/K (VASP, r²SCAN without spin–orbit coupling; BoltzTraP2; ± is the largest change with a tenth of the k-points left out)
| State | Carriers | 10¹⁸ per cm³ | 10¹⁹ | 10²⁰ | 10¹⁹, with the rate following the density of states |
| --- | --- | --- | --- | --- | --- |
| S7 | holes (too heavy for band transport) | +543 | +347 ± 2 | +175 | +273 |
| S7 | electrons | −361 | −165 ± 1 | −27 | −160 |

No power factor or zT
Neither is given for holes and electrons, since their scattering wasn't calculated.
